# More states and competing phases in DFT: ZnSb12O19

DFT here is VASP in r²SCAN+rVV10.

S2, as DFT relaxed it:
P1; a 9.734, b 9.863, c 12.433, α 68.3, β 73.0, γ 84.4
Zn 0.177 0.154 0.615
Zn 0.308 0.479 0.827
Sb 0.003 0.955 0.461
Sb 0.607 0.941 0.125
Sb 0.052 0.542 0.562
Sb 0.917 0.351 0.417
Sb 0.324 0.123 0.838
Sb 0.809 0.702 0.336
Sb 0.834 0.175 0.723
Sb 0.177 0.814 0.216
Sb 0.525 0.284 0.576
Sb 0.421 0.667 0.519
Sb 0.687 0.557 0.694
Sb 0.305 0.453 0.330
Sb 0.973 0.972 0.967
Sb 0.614 0.927 0.582
Sb 0.068 0.582 0.057
Sb 0.940 0.342 0.943
Sb 0.369 0.074 0.379
Sb 0.179 0.175 0.128
Sb 0.815 0.795 0.811
Sb 0.711 0.173 0.248
Sb 0.186 0.804 0.733
Sb 0.578 0.359 0.980
Sb 0.418 0.703 0.967
Sb 0.647 0.588 0.152
O 0.749 0.289 0.562
O 0.004 0.256 0.579
O 0.290 0.239 0.680
O 0.258 0.970 0.582
O 0.801 0.943 0.461
O 0.741 0.008 0.194
O 0.057 0.754 0.470
O 0.984 0.781 0.203
O 0.551 0.731 0.594
O 0.684 0.747 0.214
O 0.798 0.508 0.325
O 0.980 0.531 0.430
O 0.253 0.513 0.475
O 0.266 0.629 0.675
O 0.523 0.198 0.751
O 0.305 0.243 0.435
O 0.009 0.045 0.787
O 0.509 0.481 0.585
O 0.503 0.496 0.308
O 0.992 0.232 0.100
O 0.009 0.526 0.931
O 0.548 0.012 0.425
O 0.236 0.003 0.079
O 0.765 0.971 0.976
O 0.790 0.997 0.703
O 0.001 0.774 0.962
O 0.005 0.784 0.700
O 0.521 0.751 0.083
O 0.723 0.750 0.702
O 0.755 0.467 0.853
O 0.745 0.318 0.066
O 0.265 0.572 0.951
O 0.233 0.720 0.082
O 0.509 0.213 0.232
O 0.256 0.274 0.912
O 0.072 0.001 0.281
O 0.503 0.512 0.052
O 0.508 0.501 0.822
Zn has 4 or 5 O at 1.94–2.24 Å; Sb has 3 or 4 O at 1.93–2.36 Å (uncounted ones from 2.40).

The relaxation of S2 on the coarser k-mesh, printed by the script:
step   energy/eV  volume/Å³  force/(eV/Å)  pressure/GPa  cycles
   1  -933.82467    1059.74        0.5527         2.045      11
   2   -933.8102   1079.208         0.566         1.627      14
   3  -933.95342   1061.324        0.0791         0.139      13
   4   -933.9562   1063.465        0.0895        -0.144      12
   5  -933.96737   1062.977        0.0448         0.039      13
   6  -933.96637    1062.03        0.0462         0.078      12
   7  -933.96812   1060.488        0.0129         0.033      12

VASP's OSZICAR for S2, on the final 3×3×2 k-mesh:
       N       E                     dE             d eps       ncg     rms          rms(c)
DAV:   1    -0.933798336081E+03   -0.93380E+03   -0.15359E+01 13695   0.532E+01    0.363E+00
DAV:   2    -0.933890469203E+03   -0.92133E-01   -0.35685E+00 14100   0.272E+01    0.187E+00
DAV:   3    -0.933947030059E+03   -0.56561E-01   -0.72045E-01 15000   0.644E+00    0.119E+00
DAV:   4    -0.933959418859E+03   -0.12389E-01   -0.10171E-01 14940   0.423E+00    0.627E-01
DAV:   5    -0.933960724725E+03   -0.13059E-02   -0.25243E-02 13890   0.248E+00    0.349E-01
DAV:   6    -0.933961064518E+03   -0.33979E-03   -0.86648E-03 14805   0.102E+00    0.116E-01
DAV:   7    -0.933961267332E+03   -0.20281E-03   -0.25055E-03 14070   0.645E-01    0.664E-02
DAV:   8    -0.933961229528E+03    0.37804E-04   -0.56156E-04 12690   0.261E-01    0.287E-02
DAV:   9    -0.933961272182E+03   -0.42655E-04   -0.11565E-04  8610   0.159E-01    0.193E-02
DAV:  10    -0.933961251949E+03    0.20233E-04   -0.24663E-05  6180   0.879E-02    0.335E-03
DAV:  11    -0.933961253734E+03   -0.17845E-05   -0.13975E-05  6000   0.832E-02
   1 F= -.93396125E+03 E0= -.93396125E+03  d E =-.118199E-26

S3, as DFT relaxed it:
P1; a 9.622, b 9.877, c 12.295, α 67.7, β 75.3, γ 83.6
Zn 0.180 0.798 0.212
Zn 0.305 0.506 0.285
Sb 0.992 0.981 0.467
Sb 0.604 0.916 0.111
Sb 0.094 0.601 0.508
Sb 0.921 0.348 0.433
Sb 0.379 0.088 0.903
Sb 0.163 0.160 0.687
Sb 0.821 0.778 0.323
Sb 0.800 0.181 0.732
Sb 0.564 0.370 0.473
Sb 0.452 0.747 0.457
Sb 0.678 0.594 0.667
Sb 0.986 0.956 0.985
Sb 0.625 0.961 0.627
Sb 0.077 0.566 0.062
Sb 0.932 0.351 0.915
Sb 0.364 0.142 0.377
Sb 0.173 0.160 0.167
Sb 0.838 0.705 0.843
Sb 0.803 0.174 0.222
Sb 0.203 0.793 0.710
Sb 0.532 0.311 0.037
Sb 0.408 0.679 0.979
Sb 0.669 0.568 0.175
Sb 0.345 0.427 0.773
O 0.735 0.308 0.566
O 0.981 0.249 0.601
O 0.240 0.023 0.843
O 0.210 0.008 0.615
O 0.772 0.994 0.479
O 0.759 0.987 0.218
O 0.994 0.790 0.449
O 0.985 0.783 0.195
O 0.536 0.762 0.585
O 0.690 0.740 0.225
O 0.743 0.463 0.352
O 0.972 0.539 0.423
O 0.245 0.661 0.358
O 0.255 0.752 0.555
O 0.451 0.257 0.739
O 0.236 0.311 0.366
O 0.985 0.059 0.801
O 0.486 0.531 0.534
O 0.501 0.489 0.303
O 0.742 0.284 0.038
O 0.981 0.234 0.085
O 0.235 0.036 0.334
O 0.236 0.997 0.109
O 0.778 0.941 0.985
O 0.759 0.006 0.711
O 0.044 0.771 0.956
O 0.004 0.769 0.704
O 0.541 0.743 0.086
O 0.696 0.761 0.718
O 0.806 0.520 0.816
O 0.985 0.527 0.936
O 0.268 0.545 0.963
O 0.256 0.649 0.131
O 0.495 0.214 0.213
O 0.271 0.262 0.930
O 0.986 0.067 0.289
O 0.525 0.504 0.049
O 0.516 0.496 0.800
Zn has 4 O at 1.91–2.05 Å; Sb has 3 or 4 O at 1.92–2.33 Å.

The relaxation of S3 on the coarser k-mesh, printed by the script:
step   energy/eV  volume/Å³  force/(eV/Å)  pressure/GPa  cycles
   1  -933.74513   1039.727        0.5858         2.073      13
   2  -933.73425   1060.655        0.5882         1.604      13
   3  -933.87306   1052.105        0.0824        -0.107      13
   4  -933.87056   1044.909        0.1125        -0.143      13
   5  -933.88755   1045.915        0.0226         0.041      13

VASP's OSZICAR for S3, on the final 3×3×2 k-mesh:
       N       E                     dE             d eps       ncg     rms          rms(c)
DAV:   1    -0.934031092219E+03   -0.93403E+03   -0.14018E+01 13650   0.321E+01    0.432E+00
DAV:   2    -0.933845139492E+03    0.18595E+00   -0.17882E+00 13860   0.195E+01    0.173E+00
DAV:   3    -0.933873277688E+03   -0.28138E-01   -0.52404E-01 15000   0.554E+00    0.127E+00
DAV:   4    -0.933879845750E+03   -0.65681E-02   -0.77844E-02 14910   0.262E+00    0.122E+00
DAV:   5    -0.933885308251E+03   -0.54625E-02   -0.19865E-02 15000   0.156E+00    0.659E-01
DAV:   6    -0.933882355534E+03    0.29527E-02   -0.14559E-02 15000   0.141E+00    0.185E-01
DAV:   7    -0.933882624063E+03   -0.26853E-03   -0.38173E-03 15000   0.611E-01    0.128E-01
DAV:   8    -0.933882596928E+03    0.27135E-04   -0.53491E-04 13710   0.229E-01    0.976E-02
DAV:   9    -0.933882481961E+03    0.11497E-03   -0.21390E-04  9705   0.207E-01    0.304E-02
DAV:  10    -0.933882412373E+03    0.69588E-04   -0.68343E-05  7200   0.152E-01    0.161E-02
DAV:  11    -0.933882411124E+03    0.12483E-05   -0.24123E-05  6000   0.778E-02
   1 F= -.93388241E+03 E0= -.93388241E+03  d E =-.648125E-13

S5, as DFT relaxed it:
P1; a 9.701, b 9.879, c 12.407, α 68.4, β 73.2, γ 84.9
Zn 0.176 0.161 0.610
Zn 0.300 0.483 0.831
Sb 0.994 0.958 0.467
Sb 0.604 0.937 0.131
Sb 0.041 0.547 0.567
Sb 0.916 0.349 0.422
Sb 0.319 0.129 0.839
Sb 0.812 0.698 0.345
Sb 0.829 0.176 0.727
Sb 0.177 0.811 0.222
Sb 0.521 0.291 0.575
Sb 0.386 0.657 0.511
Sb 0.666 0.580 0.671
Sb 0.345 0.399 0.272
Sb 0.970 0.972 0.970
Sb 0.605 0.939 0.574
Sb 0.067 0.583 0.060
Sb 0.924 0.357 0.928
Sb 0.360 0.058 0.387
Sb 0.169 0.176 0.130
Sb 0.809 0.798 0.807
Sb 0.769 0.173 0.230
Sb 0.184 0.806 0.736
Sb 0.573 0.368 0.971
Sb 0.418 0.711 0.970
Sb 0.658 0.591 0.156
O 0.744 0.297 0.565
O 0.998 0.258 0.583
O 0.286 0.242 0.681
O 0.257 0.972 0.585
O 0.796 0.963 0.454
O 0.747 0.005 0.194
O 0.034 0.758 0.472
O 0.983 0.780 0.208
O 0.547 0.743 0.586
O 0.674 0.744 0.229
O 0.798 0.508 0.326
O 0.984 0.532 0.429
O 0.246 0.532 0.495
O 0.259 0.633 0.680
O 0.517 0.209 0.751
O 0.290 0.233 0.433
O 0.002 0.045 0.791
O 0.503 0.492 0.579
O 0.508 0.476 0.298
O 0.975 0.218 0.103
O 0.008 0.522 0.935
O 0.547 0.031 0.417
O 0.231 0.004 0.086
O 0.760 0.964 0.983
O 0.786 0.002 0.702
O 0.999 0.773 0.967
O 0.002 0.785 0.703
O 0.524 0.752 0.089
O 0.723 0.758 0.694
O 0.757 0.474 0.857
O 0.738 0.313 0.068
O 0.263 0.579 0.953
O 0.235 0.719 0.091
O 0.451 0.236 0.229
O 0.249 0.277 0.914
O 0.063 0.011 0.286
O 0.502 0.515 0.050
O 0.505 0.513 0.818
Zn has 4 O at 1.94–2.07 Å; Sb has 3 or 4 O at 1.92–2.33 Å (uncounted ones from 2.37).

The relaxation of S5 on the coarser k-mesh, printed by the script:
step   energy/eV  volume/Å³  force/(eV/Å)  pressure/GPa  cycles
   1  -933.63825   1054.429        0.5527         2.063      10
   2  -933.61937   1073.642        0.5415         1.595      16
   3  -933.76399   1052.746        0.1312         0.172      13
   4  -933.74219   1058.201        0.1628        -0.347      13
   5  -933.78237   1058.172        0.0305         0.051      12

VASP's OSZICAR for S5, on the final 3×3×2 k-mesh:
       N       E                     dE             d eps       ncg     rms          rms(c)
DAV:   1    -0.933622587654E+03   -0.93362E+03   -0.13921E+01 13815   0.310E+01    0.334E+00
DAV:   2    -0.933732111836E+03   -0.10952E+00   -0.17983E+00 13875   0.190E+01    0.192E+00
DAV:   3    -0.933765153162E+03   -0.33041E-01   -0.43699E-01 15000   0.595E+00    0.103E+00
DAV:   4    -0.933773464868E+03   -0.83117E-02   -0.75275E-02 14970   0.284E+00    0.792E-01
DAV:   5    -0.933774275672E+03   -0.81080E-03   -0.13652E-02 14970   0.129E+00    0.394E-01
DAV:   6    -0.933773837265E+03    0.43841E-03   -0.54278E-03 15000   0.801E-01    0.121E-01
DAV:   7    -0.933773883769E+03   -0.46504E-04   -0.12962E-03 14685   0.332E-01    0.397E-02
DAV:   8    -0.933773837772E+03    0.45997E-04   -0.25106E-04 11175   0.199E-01    0.190E-02
DAV:   9    -0.933773809895E+03    0.27877E-04   -0.44848E-05  6720   0.109E-01    0.445E-03
DAV:  10    -0.933773815748E+03   -0.58527E-05   -0.16854E-05  6000   0.726E-02
   1 F= -.93377382E+03 E0= -.93377382E+03  d E =-.654595E-15

S6, as DFT relaxed it:
P1; a 9.498, b 9.703, c 12.281, α 73.2, β 75.7, γ 86.0
Zn 0.192 0.155 0.627
Zn 0.526 0.307 0.562
Sb 0.045 0.978 0.471
Sb 0.044 0.643 0.091
Sb 0.434 0.044 0.355
Sb 0.641 0.920 0.100
Sb 0.899 0.355 0.421
Sb 0.836 0.165 0.229
Sb 0.291 0.806 0.194
Sb 0.855 0.811 0.321
Sb 0.226 0.181 0.114
Sb 0.665 0.538 0.210
Sb 0.317 0.379 0.360
Sb 0.401 0.667 0.477
Sb 0.597 0.337 0.975
Sb 0.026 0.034 0.933
Sb 0.047 0.574 0.566
Sb 0.409 0.058 0.826
Sb 0.643 0.933 0.594
Sb 0.928 0.398 0.937
Sb 0.821 0.195 0.717
Sb 0.195 0.805 0.719
Sb 0.810 0.823 0.821
Sb 0.643 0.580 0.652
Sb 0.303 0.413 0.808
Sb 0.404 0.646 0.947
O 0.703 0.740 0.208
O 0.766 0.987 0.209
O 0.952 0.531 0.448
O 0.017 0.225 0.104
O 0.046 0.776 0.463
O 0.013 0.770 0.200
O 0.226 0.042 0.348
O 0.234 0.987 0.092
O 0.242 0.531 0.475
O 0.251 0.676 0.092
O 0.487 0.794 0.089
O 0.472 0.989 0.204
O 0.464 0.250 0.278
O 0.363 0.256 0.508
O 0.749 0.471 0.345
O 0.762 0.282 0.065
O 0.959 0.998 0.312
O 0.471 0.526 0.315
O 0.499 0.487 0.045
O 0.701 0.756 0.711
O 0.743 0.004 0.710
O 0.983 0.254 0.854
O 0.005 0.239 0.599
O 0.035 0.797 0.954
O 0.988 0.770 0.723
O 0.207 0.066 0.798
O 0.197 0.972 0.581
O 0.244 0.525 0.944
O 0.239 0.675 0.616
O 0.533 0.756 0.585
O 0.461 0.998 0.678
O 0.449 0.258 0.735
O 0.288 0.235 0.940
O 0.756 0.464 0.866
O 0.735 0.271 0.557
O 0.924 0.013 0.815
O 0.495 0.500 0.805
O 0.500 0.508 0.567
Zn has 4 O at 1.97–2.07 Å; Sb has 3 or 4 O at 1.92–2.29 Å (uncounted ones from 2.39).

The relaxation of S6 on the coarser k-mesh, printed by the script:
step   energy/eV  volume/Å³  force/(eV/Å)  pressure/GPa  cycles
   1  -933.66335    1043.67         0.547         2.082      11
   2  -933.64778   1063.098        0.5506          1.66      13
   3  -933.78189   1056.165        0.1151        -0.145      13
   4  -933.78012   1048.565        0.1365        -0.273      13
   5  -933.79559   1049.803         0.061         0.038      13
   6  -933.79316   1051.619        0.0833         0.161      12
   7   -933.8014   1051.746        0.0312        -0.008      13
   8  -933.79504   1048.414        0.0563        -0.045      12
   9  -933.80233   1049.758        0.0198          0.01      13

VASP's OSZICAR for S6, on the final 3×3×2 k-mesh:
       N       E                     dE             d eps       ncg     rms          rms(c)
DAV:   1    -0.934073644367E+03   -0.93407E+03   -0.15924E+01 14235   0.538E+01    0.507E+00
DAV:   2    -0.933714090422E+03    0.35955E+00   -0.35473E+00 14130   0.319E+01    0.174E+00
DAV:   3    -0.933772036500E+03   -0.57946E-01   -0.96611E-01 15000   0.702E+00    0.129E+00
DAV:   4    -0.933783024726E+03   -0.10988E-01   -0.12040E-01 14850   0.366E+00    0.119E+00
DAV:   5    -0.933786604785E+03   -0.35801E-02   -0.23634E-02 15000   0.156E+00    0.733E-01
DAV:   6    -0.933786883274E+03   -0.27849E-03   -0.11255E-02 15000   0.145E+00    0.118E-01
DAV:   7    -0.933786919064E+03   -0.35790E-04   -0.38402E-03 13935   0.102E+00    0.673E-02
DAV:   8    -0.933786997459E+03   -0.78395E-04   -0.14486E-03 14670   0.237E-01    0.497E-02
DAV:   9    -0.933786960368E+03    0.37091E-04   -0.14896E-04  8805   0.207E-01    0.255E-02
DAV:  10    -0.933786906742E+03    0.53626E-04   -0.71002E-05  7080   0.121E-01    0.130E-02
DAV:  11    -0.933786902047E+03    0.46954E-05   -0.37732E-05  6510   0.108E-01
   1 F= -.93378690E+03 E0= -.93378690E+03  d E =-.659532E-20

S7, as DFT relaxed it:
P1; a 9.814, b 9.837, c 12.610, α 70.4, β 68.2, γ 80.0
Zn 0.215 0.874 0.264
Zn 0.551 0.678 0.186
Sb 0.049 0.022 0.511
Sb 0.096 0.398 0.906
Sb 0.442 0.953 0.447
Sb 0.654 0.079 0.575
Sb 0.900 0.628 0.120
Sb 0.848 0.815 0.365
Sb 0.281 0.211 0.660
Sb 0.816 0.190 0.266
Sb 0.213 0.829 0.795
Sb 0.673 0.475 0.443
Sb 0.300 0.612 0.467
Sb 0.418 0.326 0.300
Sb 0.563 0.681 0.674
Sb 0.015 0.993 0.054
Sb 0.042 0.424 0.429
Sb 0.400 0.956 0.964
Sb 0.621 0.098 0.084
Sb 0.921 0.612 0.663
Sb 0.817 0.833 0.870
Sb 0.203 0.218 0.189
Sb 0.883 0.175 0.762
Sb 0.679 0.466 0.948
Sb 0.329 0.606 0.068
Sb 0.516 0.298 0.783
O 0.699 0.265 0.440
O 0.758 0.014 0.415
O 0.962 0.772 0.164
O 0.041 0.775 0.381
O 0.054 0.217 0.523
O 0.946 0.463 0.828
O 0.231 0.945 0.548
O 0.208 0.033 0.789
O 0.240 0.478 0.404
O 0.241 0.309 0.787
O 0.485 0.209 0.669
O 0.466 0.036 0.565
O 0.496 0.754 0.523
O 0.383 0.748 0.307
O 0.716 0.562 0.266
O 0.770 0.713 0.564
O 0.925 0.009 0.219
O 0.470 0.473 0.455
O 0.525 0.492 0.669
O 0.677 0.270 0.937
O 0.753 0.021 0.904
O 0.978 0.453 0.593
O 0.006 0.787 0.905
O 0.002 0.226 0.026
O 0.985 0.247 0.281
O 0.204 0.955 0.093
O 0.208 0.042 0.320
O 0.724 0.242 0.694
O 0.220 0.337 0.283
O 0.472 0.231 0.166
O 0.456 0.024 0.076
O 0.457 0.760 0.048
O 0.282 0.787 0.932
O 0.718 0.547 0.771
O 0.744 0.746 0.060
O 0.944 0.991 0.708
O 0.470 0.520 0.948
O 0.475 0.507 0.177
Zn has 4 or 5 O at 1.95–2.18 Å; Sb has 3 or 4 O at 1.93–2.31 Å (uncounted ones from 2.36).

The relaxation of S7 on the coarser k-mesh, printed by the script:
step   energy/eV  volume/Å³  force/(eV/Å)  pressure/GPa  cycles
   1  -933.65103   1054.844        0.5444         2.067      11
   2  -933.63804   1076.065        0.5336         1.522      20
   3   -933.7858   1063.042        0.0594         0.017      12
   4  -933.78075   1062.543         0.102        -0.099      13
   5  -933.79189   1063.492        0.0284        -0.033      13

VASP's OSZICAR for S7, on the final 3×3×2 k-mesh:
       N       E                     dE             d eps       ncg     rms          rms(c)
DAV:   1    -0.933646221237E+03   -0.93365E+03   -0.14027E+01 13740   0.326E+01    0.339E+00
DAV:   2    -0.933749443624E+03   -0.10322E+00   -0.18319E+00 13950   0.197E+01    0.195E+00
DAV:   3    -0.933779765465E+03   -0.30322E-01   -0.43337E-01 15000   0.538E+00    0.104E+00
DAV:   4    -0.933787974740E+03   -0.82093E-02   -0.71711E-02 14820   0.279E+00    0.744E-01
DAV:   5    -0.933788541703E+03   -0.56696E-03   -0.13818E-02 15000   0.140E+00    0.361E-01
DAV:   6    -0.933788204143E+03    0.33756E-03   -0.53627E-03 14955   0.757E-01    0.111E-01
DAV:   7    -0.933788272908E+03   -0.68765E-04   -0.12288E-03 14550   0.307E-01    0.398E-02
DAV:   8    -0.933788226276E+03    0.46633E-04   -0.24700E-04 10935   0.212E-01    0.167E-02
DAV:   9    -0.933788209516E+03    0.16759E-04   -0.44844E-05  6525   0.105E-01
   1 F= -.93378821E+03 E0= -.93378821E+03  d E =-.643269E-24

S8, as DFT relaxed it:
P1; a 9.453, b 9.768, c 12.302, α 71.9, β 75.4, γ 86.2
Zn 0.196 0.155 0.627
Zn 0.544 0.323 0.539
Sb 0.048 0.984 0.469
Sb 0.057 0.632 0.091
Sb 0.441 0.053 0.351
Sb 0.645 0.924 0.103
Sb 0.901 0.361 0.424
Sb 0.844 0.171 0.225
Sb 0.284 0.813 0.198
Sb 0.866 0.817 0.321
Sb 0.232 0.190 0.102
Sb 0.665 0.543 0.216
Sb 0.315 0.382 0.360
Sb 0.400 0.671 0.477
Sb 0.594 0.337 0.981
Sb 0.027 0.025 0.937
Sb 0.044 0.578 0.568
Sb 0.414 0.051 0.826
Sb 0.645 0.933 0.595
Sb 0.932 0.399 0.927
Sb 0.824 0.191 0.721
Sb 0.196 0.803 0.721
Sb 0.811 0.820 0.827
Sb 0.645 0.584 0.662
Sb 0.321 0.400 0.776
Sb 0.397 0.647 0.955
O 0.702 0.743 0.218
O 0.777 0.992 0.206
O 0.941 0.536 0.454
O 0.022 0.232 0.093
O 0.044 0.782 0.465
O 0.024 0.772 0.203
O 0.232 0.051 0.347
O 0.238 0.995 0.085
O 0.238 0.537 0.475
O 0.257 0.679 0.105
O 0.487 0.804 0.094
O 0.483 0.009 0.198
O 0.467 0.261 0.277
O 0.367 0.263 0.508
O 0.721 0.453 0.366
O 0.764 0.290 0.064
O 0.970 0.008 0.309
O 0.464 0.536 0.313
O 0.499 0.488 0.047
O 0.699 0.753 0.716
O 0.742 0.999 0.715
O 0.979 0.249 0.852
O 0.009 0.241 0.599
O 0.039 0.797 0.958
O 0.987 0.767 0.727
O 0.211 0.064 0.800
O 0.199 0.974 0.583
O 0.217 0.543 0.974
O 0.238 0.679 0.615
O 0.540 0.757 0.582
O 0.459 0.986 0.682
O 0.457 0.252 0.723
O 0.297 0.244 0.929
O 0.751 0.463 0.861
O 0.742 0.264 0.561
O 0.928 0.008 0.816
O 0.479 0.503 0.807
O 0.485 0.505 0.579
Zn has 4 O at 1.97–2.11 Å; Sb has 3 or 4 O at 1.93–2.34 Å (uncounted ones from 2.40).

The relaxation of S8 on the coarser k-mesh, printed by the script:
step   energy/eV  volume/Å³  force/(eV/Å)  pressure/GPa  cycles
   1  -933.65333   1036.627        0.5406         2.102      12
   2  -933.64057   1057.492        0.5474         1.473      17
   3  -933.77613   1047.924        0.1457        -0.087      13
   4  -933.76694   1045.602        0.1619        -0.381      13
   5  -933.79563   1044.924        0.0352         0.011      13

VASP's OSZICAR for S8, on the final 3×3×2 k-mesh:
       N       E                     dE             d eps       ncg     rms          rms(c)
DAV:   1    -0.935298912433E+03   -0.93530E+03   -0.20357E+01 14670   0.603E+01    0.814E+00
DAV:   2    -0.933682965853E+03    0.16159E+01   -0.48284E+00 13710   0.387E+01    0.200E+00
DAV:   3    -0.933772538004E+03   -0.89572E-01   -0.18283E+00 15000   0.896E+00    0.150E+00
DAV:   4    -0.933775564371E+03   -0.30264E-02   -0.19881E-01 14835   0.433E+00    0.118E+00
DAV:   5    -0.933783892591E+03   -0.83282E-02   -0.38156E-02 15000   0.296E+00    0.662E-01
DAV:   6    -0.933780439031E+03    0.34536E-02   -0.20107E-02 15000   0.195E+00    0.143E-01
DAV:   7    -0.933780656811E+03   -0.21778E-03   -0.67510E-03 14940   0.106E+00    0.774E-02
DAV:   8    -0.933780731849E+03   -0.75039E-04   -0.11107E-03 14475   0.310E-01    0.608E-02
DAV:   9    -0.933780686620E+03    0.45230E-04   -0.15878E-04  8655   0.280E-01    0.225E-02
DAV:  10    -0.933780635116E+03    0.51504E-04   -0.83274E-05  7965   0.135E-01    0.732E-03
DAV:  11    -0.933780635920E+03   -0.80418E-06   -0.25027E-05  6030   0.100E-01
   1 F= -.93378064E+03 E0= -.93378064E+03  d E =-.449259E-30

S9, as DFT relaxed it:
P1; a 9.874, b 10.065, c 12.161, α 69.6, β 68.9, γ 83.2
Zn 0.796 0.851 0.801
Zn 0.494 0.662 0.971
Sb 0.971 0.995 0.958
Sb 0.944 0.372 0.435
Sb 0.562 0.942 0.593
Sb 0.349 0.069 0.893
Sb 0.140 0.625 0.053
Sb 0.151 0.815 0.756
Sb 0.703 0.183 0.743
Sb 0.162 0.188 0.143
Sb 0.815 0.786 0.309
Sb 0.333 0.444 0.799
Sb 0.699 0.581 0.726
Sb 0.572 0.310 0.019
Sb 0.465 0.712 0.469
Sb 0.945 0.005 0.492
Sb 0.942 0.358 0.936
Sb 0.598 0.907 0.074
Sb 0.350 0.086 0.375
Sb 0.104 0.596 0.572
Sb 0.171 0.836 0.263
Sb 0.718 0.155 0.255
Sb 0.165 0.192 0.637
Sb 0.335 0.484 0.288
Sb 0.723 0.563 0.163
Sb 0.591 0.364 0.474
O 0.248 0.017 0.092
O 0.531 0.990 0.925
O 0.039 0.769 0.949
O 0.980 0.767 0.735
O 0.976 0.212 0.858
O 0.994 0.223 0.091
O 0.767 0.943 0.481
O 0.764 0.028 0.672
O 0.748 0.446 0.871
O 0.744 0.336 0.566
O 0.297 0.256 0.936
O 0.501 0.208 0.737
O 0.521 0.751 0.597
O 0.644 0.733 0.802
O 0.211 0.542 0.915
O 0.257 0.710 0.570
O 0.057 0.005 0.298
O 0.508 0.485 0.823
O 0.515 0.516 0.545
O 0.245 0.037 0.565
O 0.528 0.026 0.427
O 0.036 0.740 0.449
O 0.024 0.784 0.208
O 0.932 0.208 0.389
O 0.995 0.240 0.585
O 0.790 0.947 0.935
O 0.772 0.980 0.213
O 0.769 0.467 0.338
O 0.756 0.266 0.065
O 0.303 0.281 0.389
O 0.527 0.182 0.219
O 0.599 0.715 0.065
O 0.757 0.742 0.183
O 0.257 0.517 0.455
O 0.305 0.743 0.002
O 0.066 0.008 0.776
O 0.529 0.500 0.301
O 0.490 0.464 0.085
Zn has 4 O at 1.91–2.15 Å; Sb has 3 or 4 O at 1.92–2.34 Å (uncounted ones from 2.35).

The relaxation of S9 on the coarser k-mesh, printed by the script:
step   energy/eV  volume/Å³  force/(eV/Å)  pressure/GPa  cycles
   1  -933.63857   1051.742        0.5526         2.068      10
   2  -933.62495   1072.914        0.5389         1.557      16
   3  -933.76957   1056.791        0.0601         0.103      13
   4  -933.76189    1057.74         0.084        -0.103      13
   5  -933.77732   1057.388        0.0252         0.041      13

VASP's OSZICAR for S9, on the final 3×3×2 k-mesh:
       N       E                     dE             d eps       ncg     rms          rms(c)
DAV:   1    -0.942735916099E+03   -0.94274E+03   -0.56279E+01 13860   0.926E+01    0.189E+01
DAV:   2    -0.933369849133E+03    0.93661E+01   -0.25891E+01 13785   0.726E+01    0.412E+00
DAV:   3    -0.933813916234E+03   -0.44407E+00   -0.79257E+00 14850   0.168E+01    0.283E+00
DAV:   4    -0.933770174913E+03    0.43741E-01   -0.90045E-01 15000   0.104E+01    0.123E+00
DAV:   5    -0.933781263661E+03   -0.11089E-01   -0.12775E-01 15000   0.613E+00    0.637E-01
DAV:   6    -0.933778518331E+03    0.27453E-02   -0.58339E-02 15000   0.303E+00    0.219E-01
DAV:   7    -0.933779713663E+03   -0.11953E-02   -0.12372E-02 14115   0.115E+00    0.153E-01
DAV:   8    -0.933779913362E+03   -0.19970E-03   -0.25255E-03 15000   0.472E-01    0.968E-02
DAV:   9    -0.933779925551E+03   -0.12189E-04   -0.64311E-04 11790   0.266E-01    0.287E-02
DAV:  10    -0.933779916669E+03    0.88817E-05   -0.24176E-04 10425   0.144E-01    0.855E-03
DAV:  11    -0.933779921355E+03   -0.46860E-05   -0.56636E-05  6495   0.906E-02
   1 F= -.93377992E+03 E0= -.93377992E+03  d E =-.158992E-15

S12, as DFT relaxed it:
P1; a 9.698, b 9.767, c 12.016, α 70.8, β 73.8, γ 84.1
Zn 0.175 0.131 0.618
Zn 0.318 0.439 0.807
Sb 0.043 0.950 0.478
Sb 0.070 0.625 0.092
Sb 0.406 0.055 0.365
Sb 0.635 0.922 0.106
Sb 0.920 0.338 0.430
Sb 0.830 0.147 0.245
Sb 0.300 0.816 0.194
Sb 0.847 0.793 0.324
Sb 0.218 0.192 0.092
Sb 0.684 0.544 0.203
Sb 0.326 0.395 0.307
Sb 0.383 0.658 0.499
Sb 0.584 0.336 0.998
Sb 0.025 0.015 0.939
Sb 0.053 0.541 0.573
Sb 0.392 0.086 0.819
Sb 0.640 0.928 0.595
Sb 0.921 0.382 0.938
Sb 0.810 0.176 0.742
Sb 0.188 0.780 0.744
Sb 0.811 0.808 0.831
Sb 0.657 0.577 0.671
Sb 0.411 0.657 0.939
Sb 0.548 0.319 0.525
O 0.689 0.737 0.226
O 0.755 0.979 0.222
O 0.979 0.517 0.441
O 0.005 0.211 0.106
O 0.082 0.749 0.476
O 0.002 0.767 0.193
O 0.213 0.035 0.343
O 0.239 0.994 0.082
O 0.257 0.503 0.494
O 0.259 0.696 0.087
O 0.495 0.798 0.085
O 0.460 0.976 0.211
O 0.454 0.250 0.238
O 0.303 0.221 0.457
O 0.763 0.452 0.345
O 0.753 0.283 0.082
O 0.954 0.972 0.322
O 0.490 0.500 0.313
O 0.494 0.499 0.056
O 0.714 0.749 0.714
O 0.743 0.994 0.715
O 0.952 0.231 0.861
O 0.989 0.231 0.606
O 0.036 0.783 0.952
O 0.992 0.742 0.739
O 0.200 0.064 0.790
O 0.196 0.937 0.584
O 0.240 0.548 0.952
O 0.258 0.606 0.675
O 0.537 0.748 0.599
O 0.462 0.007 0.673
O 0.434 0.282 0.701
O 0.253 0.249 0.913
O 0.747 0.457 0.873
O 0.741 0.284 0.568
O 0.924 0.996 0.820
O 0.499 0.504 0.820
O 0.536 0.517 0.538
Zn has 4 O at 1.93–2.25 Å (uncounted ones from 2.32); Sb has 3 or 4 O at 1.91–2.35 Å (uncounted ones from 2.37).

The relaxation of S12 on the coarser k-mesh, printed by the script:
step   energy/eV  volume/Å³  force/(eV/Å)  pressure/GPa  cycles
   1  -933.62005   1021.543        0.5313         2.172      12
   2  -933.61616   1041.871        0.5316         1.471      14
   3  -933.76057    1032.57        0.0606         0.006      12
   4  -933.75745   1033.545          0.06        -0.172      13
   5  -933.76354   1032.503        0.0205        -0.057      12

VASP's OSZICAR for S12, on the final 3×3×2 k-mesh:
       N       E                     dE             d eps       ncg     rms          rms(c)
DAV:   1    -0.933826752940E+03   -0.93383E+03   -0.19773E+01 14775   0.315E+01    0.465E+00
DAV:   2    -0.933717363825E+03    0.10939E+00   -0.21197E+00 14670   0.184E+01    0.261E+00
DAV:   3    -0.933745609621E+03   -0.28246E-01   -0.49029E-01 15000   0.544E+00    0.145E+00
DAV:   4    -0.933753594760E+03   -0.79851E-02   -0.81427E-02 15000   0.416E+00    0.424E-01
DAV:   5    -0.933755085702E+03   -0.14909E-02   -0.30261E-02 14985   0.173E+00    0.192E-01
DAV:   6    -0.933755423226E+03   -0.33752E-03   -0.65852E-03 14280   0.808E-01    0.152E-01
DAV:   7    -0.933755474732E+03   -0.51506E-04   -0.17941E-03 14205   0.517E-01    0.605E-02
DAV:   8    -0.933755498420E+03   -0.23688E-04   -0.56980E-04 11670   0.238E-01    0.220E-02
DAV:   9    -0.933755506991E+03   -0.85716E-05   -0.15207E-04  7755   0.195E-01
   1 F= -.93375551E+03 E0= -.93375551E+03  d E =-.113951E-14

S146, as DFT relaxed it:
P1; a 9.713, b 9.879, c 11.861, α 72.0, β 70.3, γ 84.0
Zn 0.483 0.692 0.453
Zn 0.705 0.539 0.699
Sb 0.029 0.002 0.451
Sb 0.606 0.936 0.138
Sb 0.077 0.616 0.548
Sb 0.904 0.399 0.443
Sb 0.393 0.083 0.875
Sb 0.170 0.171 0.663
Sb 0.832 0.811 0.354
Sb 0.806 0.163 0.740
Sb 0.220 0.809 0.205
Sb 0.568 0.333 0.505
Sb 0.293 0.432 0.285
Sb 0.003 0.969 0.973
Sb 0.613 0.913 0.617
Sb 0.048 0.594 0.052
Sb 0.933 0.361 0.912
Sb 0.400 0.104 0.373
Sb 0.188 0.197 0.124
Sb 0.830 0.784 0.805
Sb 0.817 0.179 0.235
Sb 0.242 0.797 0.671
Sb 0.572 0.332 0.011
Sb 0.409 0.661 0.930
Sb 0.626 0.610 0.172
Sb 0.351 0.433 0.757
O 0.742 0.263 0.572
O 0.988 0.243 0.601
O 0.243 0.024 0.826
O 0.240 0.008 0.586
O 0.778 0.965 0.458
O 0.774 0.990 0.226
O 0.017 0.802 0.439
O 0.012 0.809 0.209
O 0.499 0.805 0.563
O 0.615 0.753 0.277
O 0.732 0.461 0.375
O 0.859 0.531 0.547
O 0.158 0.553 0.396
O 0.268 0.734 0.518
O 0.457 0.257 0.715
O 0.278 0.260 0.433
O 0.990 0.056 0.795
O 0.494 0.502 0.564
O 0.454 0.518 0.308
O 0.754 0.275 0.065
O 0.999 0.255 0.083
O 0.243 0.032 0.335
O 0.246 0.012 0.081
O 0.787 0.921 0.008
O 0.781 0.982 0.714
O 0.046 0.785 0.936
O 0.024 0.794 0.677
O 0.527 0.784 0.090
O 0.725 0.743 0.691
O 0.755 0.447 0.859
O 0.963 0.538 0.939
O 0.245 0.536 0.957
O 0.252 0.711 0.075
O 0.464 0.271 0.213
O 0.287 0.253 0.925
O 0.006 0.080 0.279
O 0.510 0.523 0.042
O 0.502 0.501 0.803
Zn has 4 O at 1.94–2.02 Å; Sb has 3 or 4 O at 1.93–2.38 Å (uncounted ones from 2.36).

The relaxation of S146 on the coarser k-mesh, printed by the script:
step   energy/eV  volume/Å³  force/(eV/Å)  pressure/GPa  cycles
   1  -933.23126   1008.815        0.5363         2.185      11
   2    -933.216   1029.113        0.6403         1.619      13
   3  -933.35349   1027.143        0.1881        -0.269      12
   4   -933.3517   1015.989        0.2096         -0.19      12
   5   -933.3711   1019.237         0.074        -0.028      12
   6  -933.36311   1015.197        0.1481         0.179      12
   7  -933.37768   1018.989        0.0195        -0.008      12

VASP's OSZICAR for S146, on the final 3×3×2 k-mesh:
       N       E                     dE             d eps       ncg     rms          rms(c)
DAV:   1    -0.934672920375E+03   -0.93467E+03   -0.31933E+01 14700   0.439E+01    0.843E+00
DAV:   2    -0.933301915776E+03    0.13710E+01   -0.44206E+00 14850   0.341E+01    0.358E+00
DAV:   3    -0.933378388451E+03   -0.76473E-01   -0.12352E+00 15000   0.805E+00    0.208E+00
DAV:   4    -0.933388600850E+03   -0.10212E-01   -0.22760E-01 14910   0.825E+00    0.962E-01
DAV:   5    -0.933377353235E+03    0.11248E-01   -0.67632E-02 15000   0.418E+00    0.187E-01
DAV:   6    -0.933378621586E+03   -0.12684E-02   -0.17935E-02 14040   0.132E+00    0.173E-01
DAV:   7    -0.933378749007E+03   -0.12742E-03   -0.26498E-03 14850   0.431E-01    0.146E-01
DAV:   8    -0.933378681641E+03    0.67367E-04   -0.60368E-04 13080   0.332E-01    0.612E-02
DAV:   9    -0.933378684681E+03   -0.30401E-05   -0.31229E-04 10305   0.186E-01    0.447E-02
DAV:  10    -0.933378689017E+03   -0.43366E-05   -0.15991E-04  9090   0.172E-01
   1 F= -.93337869E+03 E0= -.93337869E+03  d E =-.107398E-22

S213, as DFT relaxed it:
P1; a 6.437, b 9.595, c 9.732, α 83.8, β 71.9, γ 74.6
Zn 0.637 0.795 0.161
Sb 0.105 0.008 0.945
Sb 0.824 0.385 0.894
Sb 0.319 0.913 0.558
Sb 0.780 0.071 0.331
Sb 0.210 0.661 0.109
Sb 0.560 0.144 0.801
Sb 0.371 0.160 0.161
Sb 0.805 0.778 0.801
Sb 0.536 0.462 0.284
Sb 0.331 0.538 0.663
Sb 0.000 0.289 0.522
Sb 0.861 0.677 0.470
O 0.539 0.239 0.287
O 0.578 0.989 0.218
O 0.384 0.705 0.228
O 0.857 0.720 0.985
O 0.060 0.222 0.930
O 0.583 0.221 0.982
O 0.316 0.962 0.751
O 0.832 0.984 0.790
O 0.031 0.484 0.742
O 0.804 0.287 0.729
O 0.785 0.207 0.475
O 0.625 0.964 0.497
O 0.524 0.713 0.525
O 0.135 0.741 0.690
O 0.293 0.464 0.191
O 0.903 0.712 0.256
O 0.390 0.015 0.988
O 0.310 0.494 0.475
O 0.833 0.478 0.471
Zn has 4 O at 1.91–2.13 Å; Sb has 3 or 4 O at 1.91–2.36 Å (uncounted ones from 2.40).

The relaxation of S213 on the coarser k-mesh, printed by the script:
step   energy/eV  volume/Å³  force/(eV/Å)  pressure/GPa  cycles
   1  -466.49396    549.016        0.5631         1.952      11
   2  -466.48102    560.064        0.5592         1.474      13
   3  -466.55974    551.241          0.07        -0.038      13
   4   -466.5562     550.54        0.0935        -0.112      13
   5  -466.56567    550.538        0.0327         0.037      12

VASP's OSZICAR for S213, on the final 4×3×3 k-mesh:
       N       E                     dE             d eps       ncg     rms          rms(c)
DAV:   1    -0.466515897949E+03   -0.46652E+03   -0.79836E+00 13808   0.357E+01    0.266E+00
DAV:   2    -0.466543641331E+03   -0.27743E-01   -0.90007E-01 12560   0.229E+01    0.153E+00
DAV:   3    -0.466564866209E+03   -0.21225E-01   -0.26099E-01 14440   0.487E+00    0.837E-01
DAV:   4    -0.466569923695E+03   -0.50575E-02   -0.32140E-02 14432   0.219E+00    0.375E-01
DAV:   5    -0.466569993563E+03   -0.69868E-04   -0.66808E-03 14224   0.171E+00    0.139E-01
DAV:   6    -0.466570064647E+03   -0.71084E-04   -0.20503E-03 14336   0.721E-01    0.501E-02
DAV:   7    -0.466570082072E+03   -0.17425E-04   -0.37558E-04 13352   0.242E-01    0.269E-02
DAV:   8    -0.466570062233E+03    0.19839E-04   -0.55676E-05  7968   0.166E-01    0.987E-03
DAV:   9    -0.466570072485E+03   -0.10252E-04   -0.15448E-05  6096   0.125E-01    0.415E-03
DAV:  10    -0.466570070905E+03    0.15800E-05   -0.91466E-06  5776   0.660E-02
   1 F= -.46657007E+03 E0= -.46657007E+03  d E =-.184211E-15

S233, as DFT relaxed it:
P1; a 5.926, b 9.461, c 9.808, α 86.6, β 75.5, γ 75.8
Zn 0.203 0.210 0.197
Sb 0.945 0.032 0.987
Sb 0.198 0.068 0.625
Sb 0.633 0.395 0.121
Sb 0.209 0.649 0.915
Sb 0.917 0.914 0.366
Sb 0.524 0.841 0.166
Sb 0.438 0.254 0.853
Sb 0.645 0.833 0.804
Sb 0.309 0.654 0.565
Sb 0.639 0.273 0.456
Sb 0.920 0.427 0.674
Sb 0.943 0.581 0.331
O 0.418 0.711 0.734
O 0.438 0.754 0.977
O 0.740 0.973 0.220
O 0.232 0.997 0.233
O 0.938 0.032 0.776
O 0.426 0.014 0.762
O 0.686 0.216 0.007
O 0.173 0.223 0.000
O 0.920 0.253 0.541
O 0.184 0.262 0.704
O 0.163 0.540 0.733
O 0.397 0.457 0.957
O 0.356 0.349 0.252
O 0.838 0.278 0.263
O 0.718 0.755 0.437
O 0.145 0.730 0.276
O 0.654 0.943 0.984
O 0.590 0.489 0.488
O 0.083 0.514 0.497
Zn has 4 O at 1.94–2.04 Å; Sb has 2 to 4 O at 1.92–2.40 Å (uncounted ones from 2.31).

The relaxation of S233 on the coarser k-mesh, printed by the script:
step   energy/eV  volume/Å³  force/(eV/Å)  pressure/GPa  cycles
   1  -466.52845     513.63        0.5252         2.084      12
   2  -466.51853    523.968        0.5261          1.46      15
   3  -466.59668    516.812        0.0764         0.024      14
   4  -466.59748    516.294        0.0933        -0.152      13
   5  -466.60527    515.948         0.038          0.05      12

VASP's OSZICAR for S233, on the final 4×3×3 k-mesh:
       N       E                     dE             d eps       ncg     rms          rms(c)
DAV:   1    -0.466550454739E+03   -0.46655E+03   -0.74598E+00 13736   0.349E+01    0.252E+00
DAV:   2    -0.466578382335E+03   -0.27928E-01   -0.92609E-01 12928   0.219E+01    0.140E+00
DAV:   3    -0.466600992327E+03   -0.22610E-01   -0.23326E-01 14440   0.469E+00    0.853E-01
DAV:   4    -0.466605524389E+03   -0.45321E-02   -0.30410E-02 14416   0.244E+00    0.442E-01
DAV:   5    -0.466605855901E+03   -0.33151E-03   -0.64841E-03 14288   0.138E+00    0.178E-01
DAV:   6    -0.466605884556E+03   -0.28655E-04   -0.17961E-03 14440   0.638E-01    0.586E-02
DAV:   7    -0.466605880812E+03    0.37437E-05   -0.37064E-04 13696   0.289E-01    0.190E-02
DAV:   8    -0.466605873024E+03    0.77877E-05   -0.53207E-05  7432   0.117E-01
   1 F= -.46660587E+03 E0= -.46660587E+03  d E =-.440099E-23

S914, as DFT relaxed it:
P-1; a 7.652, b 12.499, c 13.120, α 69.0, β 73.2, γ 89.9
Zn 2i 0.701 0.006 0.440
Sb 2i 0.687 0.285 0.187
Sb 2i 0.262 0.192 0.881
Sb 2i 0.265 0.443 0.288
Sb 2i 0.369 0.925 0.348
Sb 2i 0.796 0.421 0.422
Sb 2i 0.703 0.752 0.405
Sb 2i 0.750 0.275 0.760
Sb 2i 0.624 0.653 0.947
Sb 2i 0.041 0.062 0.187
Sb 2i 0.062 0.164 0.405
Sb 2i 0.695 0.104 0.034
Sb 2i 0.959 0.528 0.131
O 2i 0.274 0.136 0.753
O 2i 0.026 0.530 0.327
O 2i 0.057 0.707 0.556
O 2i 0.613 0.270 0.054
O 2i 0.874 0.148 0.104
O 2i 0.464 0.381 0.172
O 2i 0.868 0.420 0.071
O 2i 0.487 0.033 0.389
O 2i 0.909 0.122 0.315
O 2i 0.146 0.944 0.465
O 2i 0.445 0.785 0.456
O 2i 0.622 0.397 0.805
O 2i 0.853 0.576 0.825
O 2i 0.178 0.040 0.002
O 2i 0.525 0.168 0.868
O 2i 0.865 0.205 0.880
O 2i 0.814 0.864 0.443
O 2i 0.751 0.428 0.280
O 2i 0.762 0.808 0.869
Zn has 5 O at 1.93–2.17 Å; Sb has 3 or 4 O at 1.92–2.36 Å (uncounted ones from 2.44).

The relaxation of S914 on the coarser k-mesh, printed by the script:
step   energy/eV  volume/Å³  force/(eV/Å)  pressure/GPa  cycles
   1  -931.76266   1115.423        0.5971         1.868      11
   2  -931.74002   1137.869        0.5849         1.477      14
   3  -931.90311   1113.611        0.0635         0.091      13
   4  -931.90042   1112.343        0.0764        -0.009      12
   5  -931.91229    1113.74        0.0223         0.004      13

VASP's OSZICAR for S914, on the final 3×2×2 k-mesh:
       N       E                     dE             d eps       ncg     rms          rms(c)
DAV:   1    -0.931874217236E+03   -0.93187E+03   -0.13734E+01 10995   0.310E+01    0.373E+00
DAV:   2    -0.931910010483E+03   -0.35793E-01   -0.17772E+00 11430   0.173E+01    0.201E+00
DAV:   3    -0.931944935649E+03   -0.34925E-01   -0.42193E-01 12000   0.493E+00    0.120E+00
DAV:   4    -0.931952462209E+03   -0.75266E-02   -0.74592E-02 11835   0.271E+00    0.876E-01
DAV:   5    -0.931954317967E+03   -0.18558E-02   -0.16250E-02 12000   0.129E+00    0.317E-01
DAV:   6    -0.931953960339E+03    0.35763E-03   -0.50318E-03 11835   0.820E-01    0.130E-01
DAV:   7    -0.931953977286E+03   -0.16947E-04   -0.14450E-03 12000   0.303E-01    0.332E-02
DAV:   8    -0.931953968821E+03    0.84651E-05   -0.27469E-04  8115   0.184E-01    0.341E-02
DAV:   9    -0.931953898584E+03    0.70237E-04   -0.66630E-05  5565   0.124E-01    0.686E-03
DAV:  10    -0.931953909525E+03   -0.10940E-04   -0.26690E-05  4905   0.978E-02
   1 F= -.93195391E+03 E0= -.93195391E+03  d E =-.995444E-21
